# The study of a defect in HSE06 for S58: Si3SnHgSe9

Its self-consistent runs, the preliminary ones and those for corrections included. Energies and band edges depend on the cutoff and k-points, and different programs and functionals share no zero. A gap that is reported also takes in k-points off these meshes
| Program | Functional | Cutoff (eV) | Cell | Å³/atom | k-points | Energy (eV) | Band edges on its mesh (eV) | Pressure (GPa) | Largest force (eV/Å) |
| --- | --- | --- | --- | --- | --- | --- | --- | --- | --- |
| Our DFT code | r2scan+rvv10 | 500 | Hg2Sn2Si6Se18 | 27.254 | 10 | −142148.78457 | 5.9156 7.4682 | −0.067 | 0.0352 |
| Our DFT code | r2scan+rvv10 | 500 | Hg2Sn2Si6Se18 | 27.185 | 10 | −142148.78661 | 5.9335 7.5111 | −0.000 | 0.0024 |
| Our DFT code | r2scan+rvv10 | 500 | Hg2Sn2Si6Se18 | 27.185 | 32 | −142148.79029 | 5.9332 7.5110 | 0.000 | 0.0043 |
| Our DFT code | r2scan (the frozen core as stored) | 500 | Hg2Sn2Si6Se18 | 27.185 | 10 | −142185.69210 | 5.9460 7.5390 | 0.703 | 0.0723 |
| Our DFT code | r2scan (the frozen core as stored) | 500 | Hg2Sn2Si6Se18 | 27.185 | 32 | −142185.69562 | 5.9457 7.5390 | 0.703 | 0.0712 |
| Our DFT code | r2scan (the frozen core as stored) | 500 | Hg2Sn2Si6Se18 | 27.185 | 32 | −142185.69562 | 5.9457 7.5390 |  |  |
| Our DFT code | hse06 (the frozen core as stored) | 500 | Hg2Sn2Si6Se18 | 27.185 | 5 | −141988.75886 | 5.6565 7.7462 |  |  |
| Our DFT code | r2scan (the frozen core as stored) | 500 | Hg2Sn2Si6Se18 | 27.185 | 16 | −142185.69507 | 5.9457 7.5390 | 0.703 | 0.0713 |
| VASP | r2scan | 330 | Hg2Sn2Si6Se18 | 27.185 | 16 | −470.31974 |  | 0.652 | 0.0686 |
| VASP | r2scan+rvv10 | 330 | Hg2Sn2Si6Se18 | 27.185 | 16 | −465.55036 |  | 0.024 | 0.0583 |
| Our DFT code | r2scan | 500 | Hg2Sn2Si6Se18 | 27.185 | 10 | −142185.68903 | 5.9495 7.5449 | 0.746 | 0.0586 |
| Our DFT code | r2scan | 500 | Hg2Sn2Si6Se18 | 27.185 | 32 | −142185.69254 | 5.9491 7.5449 | 0.747 | 0.0564 |
| Our DFT code | r2scan | 500 | Hg2Sn2Si6Se18 | 27.185 | 10 | −142185.68903 | 5.9495 7.5449 |  |  |
| Our DFT code | r2scan | 500 | Hg2Sn2Si6Se18 | 27.185 | 14 | −142185.69087 | 5.9493 7.5449 |  |  |

Its other runs
| Program | Run | Functional | Cutoff or basis | Atoms | k-mesh | Charge | Energy (eV) | Levels round the gap (eV) |
| --- | --- | --- | --- | --- | --- | --- | --- | --- |
| VASP | supercell | pbesol | 300 eV | 84 | one point |  | −368.04528 | 2.016 2.108 3.742 3.750 |
| VASP | supercell | pbesol | 300 eV | 84 | one point |  | −366.10003 | 2.055 2.139 3.744 3.762 |
| VASP | supercell | pbesol | 300 eV | 84 | one point |  | −366.00761 | 2.083 2.153 3.746 3.772 |
| VASP | supercell | pbesol | 300 eV | 84 | one point |  | −366.00437 | 2.074 2.135 3.752 3.759 |
| VASP | supercell | pbesol | 300 eV | 84 | one point | +2 | −370.22810 | 1.977 1.986 2.018 3.762 |
| VASP | supercell | pbesol | 300 eV | 84 | one point | +2 | −370.23161 | 1.982 1.990 2.021 3.764 |
| VASP | supercell | pbesol | 300 eV | 84 | one point | +2 | −370.23009 | 1.981 1.994 2.020 3.762 |
| VASP | supercell | pbesol | 300 eV | 84 | one point | -2 | −359.17918 | 2.118 3.045 3.496 3.756 |
| VASP | supercell | pbesol | 300 eV | 84 | one point | -2 | −359.37740 | 2.224 2.863 3.646 3.675 |
| VASP | supercell | pbesol | 300 eV | 84 | one point | -2 | −359.18292 | 2.127 3.037 3.503 3.771 |
| VASP | supercell | pbesol | 300 eV | 84 | one point | -2 | −359.19997 | 2.113 3.079 3.545 3.784 |
| VASP | supercell | pbesol | 300 eV | 84 | one point | -2 | −359.38785 | 2.212 2.848 3.651 3.683 |
| VASP | supercell | pbesol | 300 eV | 84 | one point |  | −366.09927 | 2.058 2.143 3.736 3.764 |
| VASP | supercell | pbesol | 300 eV | 84 | one point | -1 | −362.50068 | 2.113 3.444 3.628 3.788; 2.043 2.117 3.545 3.685 |
| VASP | supercell | pbesol | 300 eV | 84 | one point | -1 | −362.50190 | 2.123 3.283 3.700 3.719; 2.102 2.132 3.463 3.712 |
| VASP | supercell | pbesol | 300 eV | 84 | one point | -1 | −362.51187 | 2.128 3.337 3.686 3.726; 2.085 2.136 3.488 3.711 |
| VASP | supercell | pbesol | 300 eV | 84 | one point | +1 | −368.21862 | 1.990 2.017 3.761 3.781; 2.002 2.021 2.091 3.766 |
| VASP | supercell | pbesol | 300 eV | 84 | one point | +1 | −368.21806 | 1.992 2.018 3.762 3.780; 2.003 2.023 2.092 3.766 |
| VASP | supercell | r2scan+rvv10 | 330 eV | 84 | one point |  | −1396.53045 | 2.011 2.132 4.073 4.075 |
| VASP | supercell | r2scan+rvv10 | 330 eV | 84 | one point |  | −1411.75690 | 2.082 2.198 4.117 4.127 |
| VASP | supercell | r2scan+rvv10 | 330 eV | 84 | one point | -2 | −1404.37244 | 2.259 3.139 3.984 4.022 |
| VASP | supercell | r2scan+rvv10 | 330 eV | 84 | one point | -1 | −1407.84520 | 2.175 3.533 4.039 4.048; 2.139 2.184 3.893 4.050 |
| VASP | supercell distorted for a carrier | pbesol | 300 eV | 84 | one point |  | −366.00967 | 2.122 2.250 3.679 3.697 |
| VASP | supercell distorted for a carrier | pbesol | 300 eV | 84 | one point |  | −366.03051 | 2.115 2.228 3.700 3.719 |
| VASP | supercell distorted for a carrier | pbesol | 300 eV | 84 | one point |  | −366.02775 | 2.111 2.222 3.671 3.710 |
| VASP | supercell distorted for a carrier | pbesol | 300 eV | 84 | one point |  | −365.54707 | 2.167 2.735 3.670 3.687 |
| VASP | supercell distorted for a carrier | r2scan+rvv10 | 330 eV | 84 | one point |  | −1411.19664 | 2.233 2.782 4.010 4.031 |
| VASP | supercell distorted for a carrier | r2scan+rvv10 | 330 eV | 84 | one point |  | −1411.68717 | 2.163 2.292 4.053 4.071 |
| VASP | supercell | pbesol | 300 eV | 84 | one point |  | −366.10102 | 2.059 2.142 3.741 3.762 |
| VASP | supercell | pbesol | 300 eV | 84 | one point |  | −366.10174 | 2.062 2.145 3.742 3.763 |
| VASP | supercell | pbesol | 300 eV | 84 | one point |  | −368.04639 | 2.019 2.109 3.740 3.756 |
| VASP | supercell | hse06 | 330 eV | 84 | one point |  | −415.00721 | 1.770 1.868 4.386 4.400 |
| VASP | supercell | hse06 | 330 eV | 84 | one point | -1 | −410.94387 | 1.842 3.443 4.289 4.317; 1.806 1.856 4.120 4.318 |
| VASP | supercell | hse06 | 330 eV | 84 | one point |  | −417.28570 | 1.696 1.802 4.343 4.347 |
| VASP | supercell | hse06 | 330 eV | 84 | one point | -2 | −407.46616 | 1.941 2.992 4.238 4.268 |
| VASP | supercell | hse06 | 330 eV | 84 | one point | +1 | −416.91360 | 1.714 1.805 4.418 4.437; 1.717 1.809 2.440 4.422 |
